# Phonons of Y in DFT: Y2Ta2Po

Calculated with VASP (r²SCAN+rVV10) and phonopy.

## The displacements

| Run | Atom | Displacement (Å) | Energy above the undisplaced cell (meV) | Restoring force over displacement (eV/Å²) | Electronic steps |
| --- | --- | --- | --- | --- | --- |
| 1 | Y 1 | −0.0033 −0.0170 0.0101 | 0.91 | 3.955 | 12 |
| 2 | Y 1 | 0.0033 0.0170 −0.0101 | 0.69 | 3.969 | 12 |

## The run that the report quotes

```
DAV:   6    -0.641449691624E+03    0.31511E-04   -0.74006E-03  7688   0.197E-01    0.226E-01
DAV:   7    -0.641449782527E+03   -0.90903E-04   -0.16264E-03  7848   0.926E-02    0.107E-01
DAV:   8    -0.641449824179E+03   -0.41652E-04   -0.40168E-04  7696   0.395E-02    0.727E-02
DAV:   9    -0.641449835024E+03   -0.10845E-04   -0.46139E-05  8160   0.140E-02    0.404E-02
DAV:  10    -0.641449838828E+03   -0.38040E-05   -0.76053E-06  5920   0.840E-03    0.223E-02
DAV:  11    -0.641449843153E+03   -0.43243E-05   -0.82349E-06  6656   0.111E-02    0.601E-03
DAV:  12    -0.641449843431E+03   -0.27823E-06   -0.33170E-06  4520   0.367E-03
   1 F= -.64144984E+03 E0= -.64132255E+03  d E =-.254587E+00
```

```
  FREE ENERGIE OF THE ION-ELECTRON SYSTEM (eV)
  ---------------------------------------------------
  free  energy   TOTEN  =      -641.44984343 eV

  energy  without entropy=     -641.19525642  energy(sigma->0) =     -641.32254993
 POSITION                                       TOTAL-FORCE (eV/Angst)
 -----------------------------------------------------------------------------------
      5.51606    -20.14087     -4.25851        -0.006082     -0.063841      0.039172
      1.83760     -7.42657     -4.24844         0.011897      0.004991      0.000166
      5.51280     -7.42657     -4.24844         0.006852      0.004430     -0.001440
     -0.00000     -4.24376      1.41615         0.007060      0.006240     -0.000936
      1.83760    -13.79221     -4.24844         0.007874      0.003837     -0.000564
      5.51280    -13.79221     -4.24844         0.007195      0.006268     -0.000805
      3.67520    -16.97502     -4.24844         0.004979      0.012330      0.001460
     -1.83760    -13.79221      1.41615         0.009747      0.016099      0.000377
      3.67520     -4.24376     -4.24844         0.009598      0.004385      0.000103
      7.35040     -4.24376     -4.24844         0.015034      0.014351      0.000164
     -0.00000    -10.60939     -4.24844         0.000381      0.012891      0.001242
      3.67520    -10.60939     -4.24844         0.006453      0.004356     -0.000882
     -0.00000    -10.60939      1.41615         0.006708      0.004460     -0.001279
      3.67520    -10.60939      1.41615         0.006223      0.006118      0.000262
      7.35040    -10.60939     -4.24844         0.006353      0.000817      0.007407
      1.83760     -7.42657      1.41615         0.006576      0.004331     -0.000783
     -0.00000     -8.48751     -1.41615        -0.012205      0.000855     -0.010411
      3.67520     -8.48751     -1.41615        -0.006526     -0.006231      0.002145
      5.51280    -18.03596     -7.08074        -0.006583      0.008473     -0.016131
     -0.00000    -14.85315     -1.41615        -0.008627     -0.005762      0.001537
      3.67520    -14.85315     -1.41615        -0.006573     -0.003632      0.002071
     -0.00000     -2.12188     -1.41615        -0.007281     -0.005616      0.000744
      7.35040     -8.48751     -7.08074        -0.006762     -0.000534     -0.000596
      1.83760     -5.30470     -1.41615        -0.007772     -0.005034      0.000306
      3.67520    -14.85315     -7.08074        -0.006701     -0.001364     -0.001770
     -1.83760    -11.67033     -1.41615        -0.006015     -0.006231      0.001209
      1.83760    -11.67033     -1.41615        -0.007777     -0.002711     -0.000636
      5.51280    -11.67033     -1.41615        -0.007247     -0.003383     -0.003745
      1.83760    -11.67033     -7.08074        -0.005977     -0.003818      0.000931
      5.51280    -11.67033     -7.08074         0.000243      0.001084     -0.013370
     -1.83760    -18.03596     -1.41615        -0.004556     -0.003470     -0.005818
      3.67520     -8.48751     -7.08074        -0.006485     -0.004690     -0.000130
 -----------------------------------------------------------------------------------
    total drift:                                0.000009      0.000028      0.000035
```

## Frequencies at the wave vectors that the supercell holds, in THz

(0.375, 0.250, 0.500): 1.82 1.82 3.82 3.82 4.02 4.02

(−0.125, −0.250, 0.000): 2.13 2.32 3.18 3.86 4.05 4.60

(0.125, −0.250, 0.500): 2.19 2.19 2.72 2.72 3.56 3.56

(0.500, 0.000, 0.000): 2.33 2.76 3.91 4.22 4.34 4.40

(0.000, 0.500, 0.500): 2.40 2.40 3.11 3.11 4.12 4.12

(−0.250, 0.000, 0.500): 2.51 2.51 2.55 2.55 3.78 3.78

(−0.250, 0.500, 0.000): 2.69 3.03 3.19 4.14 4.18 4.23

Further known sources of error: the electrons' incomplete convergence; the form of the fit or interpolation.
